# A comparison of magnetic orders under pressure for S1: CuBPbBr7

Its self-consistent runs. A gap that is reported also takes in k-points off these meshes. Any trial strains, which set the cells' shapes, are among them. They are of more than one order of the spins. This build of our DFT code has its own zero of energy, so its totals and levels can't be compared with an earlier build's, and its gaps can differ too
| Program | Functional | Cutoff (eV) | Cell | Å³/atom | k-points | Energy (eV) | Band edges on its mesh (eV) | Pressure (GPa) | Largest force (eV/Å) |
| --- | --- | --- | --- | --- | --- | --- | --- | --- | --- |
| Our DFT code | r2scan+rvv10 (spin) | 500 | Pb4Cu4B4Br28 | 29.669 | 19 | −82.83283 | −7.1440 −6.0821 | −0.013 | 0.0021 |
| Our DFT code | r2scan+rvv10 (spin) | 500 | Pb4Cu4B4Br28 | 29.967 | 19 | −82.80933 | −7.1663 −6.1058 | −0.231 | 0.0008 |
| Our DFT code | r2scan+rvv10 (spin) | 500 | Pb4Cu4B4Br28 | 29.967 | 19 | −82.82834 | −7.1404 −6.0763 | −0.126 | 0.0015 |
| Our DFT code | r2scan+rvv10 (spin) | 500 | Pb4Cu4B4Br28 | 29.967 | 19 | −82.82882 | −7.1473 −6.0826 | −0.104 | 0.0007 |
| Our DFT code | r2scan+rvv10 (spin) | 500 | Pb4Cu4B4Br28 | 29.669 | 19 | −82.82992 | −7.1483 −6.0851 | −0.020 | 0.0007 |
| Our DFT code | r2scan+rvv10 (spin) | 500 | Pb4Cu4B4Br28 | 29.669 | 19 | −82.82482 | −7.1536 −6.0914 | −0.015 | 0.0019 |
| Our DFT code | r2scan+rvv10 (spin) | 500 | Pb4Cu4B4Br28 | 29.669 | 19 | −82.82832 | −7.1439 −6.0818 | −0.020 | 0.0006 |
| Our DFT code | r2scan+rvv10 (spin) | 500 | Pb4Cu4B4Br28 | 29.081 | 19 | −82.81447 | −7.1383 −6.0818 | 0.227 | 0.0023 |
| Our DFT code | r2scan+rvv10 (spin) | 500 | Pb4Cu4B4Br28 | 30.268 | 19 | −82.81867 | −7.1486 −6.0819 | −0.214 | 0.0009 |
| Our DFT code | r2scan+rvv10 (spin) | 500 | Pb4Cu4B4Br28 | 29.081 | 19 | −82.81433 | −7.1387 −6.0822 | 0.228 | 0.0023 |
| Our DFT code | r2scan+rvv10 (spin) | 500 | Pb4Cu4B4Br28 | 30.268 | 19 | −82.81883 | −7.1483 −6.0816 | −0.216 | 0.0009 |
| Our DFT code | r2scan+rvv10 (spin) | 500 | Pb4Cu4B4Br28 | 29.081 | 19 | −82.81433 | −7.1387 −6.0821 | 0.228 | 0.0023 |
| Our DFT code | r2scan+rvv10 (spin) | 500 | Pb4Cu4B4Br28 | 29.669 | 19 | −82.83283 | −7.1440 −6.0820 | −0.013 | 0.0021 |
| Our DFT code | r2scan+rvv10 (spin) | 500 | Pb4Cu4B4Br28 | 30.268 | 19 | −82.81883 | −7.1483 −6.0815 | −0.216 | 0.0009 |
| Our DFT code | r2scan+rvv10 (spin) | 500 | Pb4Cu4B4Br28 | 29.081 | 19 | −82.77180 | −6.8375 −6.2331 | 0.263 | 0.0513 |
| Our DFT code | r2scan+rvv10 (spin) | 500 | Pb4Cu4B4Br28 | 29.669 | 19 | −82.78768 | −6.8362 −6.2355 | 0.023 | 0.0489 |
| Our DFT code | r2scan+rvv10 (spin) | 500 | Pb4Cu4B4Br28 | 30.268 | 19 | −82.77094 | −6.8339 −6.2385 | −0.179 | 0.0487 |
